# A search for the first reaction for S1: BaTi4Ge8

Its self-consistent runs, the preliminary ones and those for corrections included. Energies and band edges depend on the cutoff and k-points, and different programs and functionals share no zero
| Program | Functional | Cutoff (eV) | Cell | Å³/atom | k-points | Energy (eV) | Pressure (GPa) | Largest force (eV/Å) |
| --- | --- | --- | --- | --- | --- | --- | --- | --- |
| VASP | r2scan+rvv10 (spin) | 500 | Ba8Ge16 | 30.294 | 5 | −449.36043 |  | 0.1368 |
| VASP | r2scan+rvv10 | 600 | Ba8Ge16 | 29.812 | 5 | −449.42955 | 0.032 | 0.0044 |
| VASP | r2scan+rvv10 | 600 | Ba8Ge16 | 29.812 | 12 | −449.42167 | 0.514 | 0.0138 |
| VASP | r2scan+rvv10 (spin) | 500 | Ti20Ge16 | 16.005 | 5 | −540.51011 |  | 0.2314 |
| VASP | r2scan+rvv10 | 600 | Ti20Ge16 | 15.833 | 8 | −540.92170 | 0.102 | 0.0179 |
| VASP | r2scan+rvv10 (spin) | 500 | Ti20Ge16 | 15.833 | 16 | −540.55663 |  | 0.0366 |
| VASP | r2scan+rvv10 | 500 | Ti20Ge16 | 15.833 | 16 | −540.55664 |  | 0.0364 |
| VASP | r2scan+rvv10 | 600 | Ti20Ge16 | 15.833 | 24 | −540.88268 | 0.053 | 0.0413 |
| VASP | r2scan+rvv10 | 600 | O1H2 | 650.000 | 1 | −15.06425 | −0.002 | 0.0013 |
| VASP | r2scan+rvv10 | 600 | O1H2 | 650.000 | 1 | −15.06426 | −0.002 | 0.0012 |
| VASP | r2scan+rvv10 (spin) | 500 | H24O12 | 7.553 | 6 | −189.25167 |  | 0.1471 |
| VASP | r2scan+rvv10 | 600 | H24O12 | 7.623 | 6 | −189.36404 | 0.038 | 0.0119 |
| VASP | r2scan+rvv10 | 600 | H24O12 | 7.623 | 16 | −189.36406 | −0.232 | 0.0119 |
| VASP | r2scan+rvv10 (spin) | 500 | H24O12 | 7.799 | 6 | −189.14530 |  | 0.1302 |
| VASP | r2scan+rvv10 | 600 | H24O12 | 7.701 | 6 | −189.29033 | 0.054 | 0.0072 |
| VASP | r2scan+rvv10 | 600 | H24O12 | 7.701 | 18 | −189.29000 | −0.189 | 0.0077 |
| VASP | r2scan+rvv10 (spin) | 500 | H8O4 | 6.227 | 12 | −63.04217 |  | 0.1829 |
| VASP | r2scan+rvv10 | 600 | H8O4 | 6.065 | 12 | −63.09342 | 0.128 | 0.0228 |
| VASP | r2scan+rvv10 | 600 | H8O4 | 6.065 | 40 | −63.09322 | −0.156 | 0.0229 |
| VASP | r2scan+rvv10 (spin) | 500 | Ti1H2 | 7.190 | 30 | −23.39856 |  | 0.0000 |
| VASP | r2scan+rvv10 | 600 | Ti1H2 | 7.049 | 40 | −23.42828 | −0.040 | 0.0000 |
| VASP | r2scan+rvv10 (spin) | 500 | Ti1H2 | 7.049 | 102 | −23.41273 |  | 0.0000 |
| VASP | r2scan+rvv10 | 500 | Ti1H2 | 7.049 | 102 | −23.41273 |  | 0.0000 |
| VASP | r2scan+rvv10 | 600 | Ti1H2 | 7.049 | 405 | −23.43035 | 0.011 | 0.0000 |
| VASP | r2scan+rvv10 (spin) | 500 | Ti10Ge6O2 | 14.063 | 9 | −264.57886 |  | 0.1159 |
| VASP | r2scan+rvv10 | 600 | Ti10Ge6O2 | 13.984 | 9 | −264.74806 | 0.012 | 0.0043 |
| VASP | r2scan+rvv10 (spin) | 500 | Ti10Ge6O2 | 13.984 | 20 | −264.52264 |  | 0.0342 |
| VASP | r2scan+rvv10 | 500 | Ti10Ge6O2 | 13.984 | 20 | −264.52264 |  | 0.0350 |
| VASP | r2scan+rvv10 | 600 | Ti10Ge6O2 | 13.984 | 30 | −264.67344 | −0.006 | 0.0282 |
